# Phonons of Cs3AsO4 in DFT: Cs15Na3Nb2V2AsPO24

Calculated with VASP (r²SCAN+rVV10) and phonopy.

## The displacements

| Run | Atom | Displacement (Å) | Energy above the undisplaced cell (meV) | Restoring force over displacement (eV/Å²) | Electronic steps |
| --- | --- | --- | --- | --- | --- |
| 1 | O 1 | 0.0000 0.0161 0.0118 | 1.36 | 6.475 | 11 |
| 2 | O 1 | 0.0000 −0.0161 0.0118 | 7.01 | 31.901 | 10 |
| 3 | O 1 | 0.0200 0.0000 0.0000 | 0.81 | 3.864 | 10 |
| 4 | O 17 | 0.0000 0.0161 0.0118 | 1.96 | 8.132 | 11 |
| 5 | O 17 | 0.0200 0.0000 0.0000 | 3.24 | 18.343 | 9 |
| 6 | O 19 | 0.0000 0.0161 0.0118 | 1.35 | 6.951 | 11 |
| 7 | O 19 | 0.0200 0.0000 0.0000 | 5.05 | 24.276 | 14 |
| 8 | As 33 | 0.0000 0.0161 0.0118 | 9.38 | 45.281 | 12 |
| 9 | As 33 | 0.0200 0.0000 0.0000 | 9.21 | 44.672 | 12 |
| 10 | Cs 41 | 0.0000 0.0161 0.0118 | 0.53 | 2.052 | 12 |
| 11 | Cs 41 | 0.0000 −0.0161 0.0118 | 0.82 | 3.430 | 10 |
| 12 | Cs 41 | 0.0200 0.0000 0.0000 | 0.76 | 2.441 | 10 |
| 13 | Cs 43 | 0.0000 0.0161 0.0118 | 0.74 | 2.526 | 10 |
| 14 | Cs 43 | 0.0200 0.0000 0.0000 | 0.78 | 3.084 | 10 |
| 15 | O 1 | 0.0000 −0.0161 −0.0118 | 1.50 | 6.425 | 12 |
| 16 | O 1 | 0.0000 0.0161 −0.0118 | 5.38 | 28.670 | 12 |
| 17 | O 1 | −0.0200 0.0000 0.0000 | 0.99 | 3.768 | 10 |
| 18 | O 17 | 0.0000 −0.0161 −0.0118 | 1.56 | 8.072 | 10 |
| 19 | O 17 | −0.0200 0.0000 0.0000 | 4.48 | 19.485 | 10 |
| 20 | O 19 | 0.0000 −0.0161 −0.0118 | 1.71 | 6.910 | 11 |
| 21 | O 19 | −0.0200 0.0000 0.0000 | 4.47 | 22.566 | 11 |
| 22 | As 33 | 0.0000 −0.0161 −0.0118 | 9.80 | 49.309 | 10 |
| 23 | As 33 | −0.0200 0.0000 0.0000 | 9.03 | 45.990 | 11 |
| 24 | Cs 41 | 0.0000 −0.0161 −0.0118 | 0.58 | 2.046 | 10 |
| 25 | Cs 41 | 0.0000 0.0161 −0.0118 | 0.83 | 3.447 | 12 |
| 26 | Cs 41 | −0.0200 0.0000 0.0000 | 0.50 | 2.441 | 12 |
| 27 | Cs 43 | 0.0000 −0.0161 −0.0118 | 0.55 | 2.499 | 10 |
| 28 | Cs 43 | −0.0200 0.0000 0.0000 | 0.60 | 3.071 | 10 |

## The run that the report quotes

```
DAV:   5    -0.105126177920E+04   -0.59552E-03   -0.60430E-03   912   0.216E-01    0.194E-01
DAV:   6    -0.105126171967E+04    0.59527E-04   -0.13857E-03  1072   0.168E-01    0.105E-01
DAV:   7    -0.105126175772E+04   -0.38050E-04   -0.28346E-04   920   0.638E-02    0.373E-02
DAV:   8    -0.105126176352E+04   -0.57987E-05   -0.13882E-04  1032   0.401E-02    0.130E-02
DAV:   9    -0.105126175949E+04    0.40239E-05   -0.15732E-05   768   0.175E-02    0.586E-03
DAV:  10    -0.105126175701E+04    0.24799E-05   -0.28773E-06   488   0.547E-03    0.241E-03
DAV:  11    -0.105126175706E+04   -0.43234E-07   -0.90382E-07   456   0.571E-03
   1 F= -.10512618E+04 E0= -.10512618E+04  d E =-.354365E-28
```

```
  FREE ENERGIE OF THE ION-ELECTRON SYSTEM (eV)
  ---------------------------------------------------
  free  energy   TOTEN  =     -1051.26175706 eV

  energy  without entropy=    -1051.26175706  energy(sigma->0) =    -1051.26175706
 POSITION                                       TOTAL-FORCE (eV/Angst)
 -----------------------------------------------------------------------------------
      7.53810      3.64741      4.10888         0.005685      0.028693     -0.027670
      7.53810     -5.32915      4.10888         0.004613      0.022924     -0.023987
     11.10909     -3.64741      7.39316        -0.092994     -0.007007     -0.012946
     11.10909      5.32915      7.39316        -0.007683     -0.025139     -0.024989
      4.89336     -0.84087      9.02824         0.002394      0.023573      0.025693
      4.89336     -0.84087      2.45968        -0.002428      0.024260      0.024713
      1.32237      0.84087      5.74396         0.003729     -0.023326      0.022965
      1.32237      0.84087     12.31252         0.004266     -0.022523      0.025466
      4.89336     -3.64741      9.02824         0.002394     -0.023573      0.025693
      4.89336      5.32915      9.02824        -0.002428     -0.024260      0.024713
      1.32237      3.64741      5.74396         0.004266      0.022523      0.025466
      1.32237     -5.32915      5.74396         0.003729      0.023326      0.022965
      7.53810      0.84087      4.10888         0.004613     -0.022924     -0.023987
      7.53810      0.84087     10.67744         0.005685     -0.028693     -0.027670
     11.10909     -0.84087      7.39316        -0.092994      0.007007     -0.012946
     11.10909     -0.84087      0.82460        -0.007683      0.025139     -0.024989
      6.10862     -2.24414      6.96091         0.039822      0.000000     -0.019482
      6.10862      6.73241      6.96091         0.034375      0.000000     -0.023203
      9.57571     -2.24414      9.23849        -0.404795     -0.000000      0.206847
      9.57571     -2.24414      2.66993        -0.015122     -0.000000      0.018034
      6.32284      2.24414      6.17621        -0.027505     -0.000998      0.019688
      6.32284     -6.73241      6.17621        -0.027505      0.000998      0.019688
     12.32435     -2.24414      9.46049        -0.272926      0.000000     -0.163678
     12.32435     -2.24414      2.89193         0.027109      0.000000      0.017548
      3.35998     -2.24414      7.18291        -0.001717      0.000000     -0.017472
      3.35998      6.73241      7.18291        -0.006774     -0.000000     -0.015713
      2.85576      2.24414      3.89863         0.014356     -0.001487     -0.016411
      2.85576      2.24414     10.46719         0.014356      0.001487     -0.016411
      9.07149      2.24414      5.95421         0.009388     -0.000910      0.018297
      9.07149     -6.73241      5.95421         0.009388      0.000910      0.018297
      0.10711      2.24414      3.67663        -0.033147     -0.000682     -0.018881
      0.10711      2.24414     10.24519        -0.033147      0.000682     -0.018881
     11.00954     -2.24414      8.34870         0.910543     -0.000000     -0.046234
     11.02954     -2.24414      1.78014        -0.004405      0.000000     -0.005399
      1.40192      2.24414      4.78842         0.009752      0.000622      0.006173
      1.40192      2.24414     11.35698         0.009752     -0.000622      0.006173
      7.61765      2.24414      5.06442         0.009668     -0.003123     -0.003987
      7.61765     -6.73241      5.06442         0.009668      0.003123     -0.003987
      4.81381     -2.24414      8.07270        -0.024471      0.000000      0.004762
      4.81381      6.73241      8.07270        -0.015445      0.000000      0.005487
      8.01875     -0.05414      7.79393        -0.020233      0.016711     -0.005595
      8.01875     -0.05414      1.22537        -0.006011      0.000231      0.002198
      0.95316      6.73241      5.62407        -0.007130      0.000000     -0.019266
      0.95316     -2.24414      5.62407        -0.011336      0.000000      0.008643
      7.16889     -2.24414     10.79733        -0.019255     -0.000000      0.017906
      7.16889     -2.24414      4.22877        -0.004166      0.000000      0.006051
     11.47831     -6.73241      7.51305         0.006621      0.001016      0.008836
     11.47831      2.24414      7.51305         0.006621     -0.001016      0.008836
      5.26257      2.24414      2.33979         0.000626     -0.000364     -0.007383
      5.26257      2.24414      8.90835         0.000626      0.000364     -0.007383
     10.62844      0.05414      4.50965         0.008951     -0.000973      0.000354
     10.62844      0.05414     11.07821         0.018034      0.002119      0.004772
      4.41271      4.43414      5.34320         0.002982      0.000593     -0.001584
      4.41271     -4.54241      5.34320         0.003418      0.000861     -0.001154
      1.80302     -4.43414      8.62748        -0.019467      0.011840     -0.000316
      1.80302      4.54241      8.62748        -0.007169     -0.000575     -0.001669
      4.41271      0.05414      5.34320         0.003418     -0.000861     -0.001154
      4.41271      0.05414     11.91176         0.002982     -0.000593     -0.001584
      1.80302     -0.05414      8.62748        -0.019467     -0.011840     -0.000316
      1.80302     -0.05414      2.05892        -0.007169      0.000575     -0.001669
      8.01875     -4.43414      7.79393        -0.020233     -0.016711     -0.005595
      8.01875      4.54241      7.79393        -0.006011     -0.000231      0.002198
     10.62844      4.43414      4.50965         0.018034     -0.002119      0.004772
     10.62844     -4.54241      4.50965         0.008951      0.000973      0.000354
 -----------------------------------------------------------------------------------
    total drift:                                0.002195      0.000000      0.000599
```

## Frequencies at the wave vectors that the supercell holds, in THz

(0.500, 0.500, 0.000): 0.97 0.97 1.09 1.09 1.24 1.24 1.31 1.31 1.38 1.38 1.46 1.46 1.51 1.51 1.62 1.62 1.71 1.71 1.74 1.74 1.88 1.88 1.99 1.99 2.24 2.24 2.25 2.25 2.44 2.44 2.46 2.46 2.64 2.64 2.78 2.78 2.82 2.82 2.84 2.84 3.10 3.10 3.31 3.31 3.52 3.52 3.65 3.65 3.73 3.73 3.86 3.86 3.92 3.92 4.06 4.06 4.20 4.20 4.23 4.23 8.97 8.97 9.17 9.17 9.26 9.26 9.59 9.59 11.19 11.19 11.27 11.27 11.54 11.54 11.63 11.63 11.70 11.70 12.19 12.19 22.80 22.80 22.80 22.80 23.05 23.05 23.06 23.06 23.28 23.28 23.32 23.32 23.53 23.53 23.97 23.97

Further known sources of error: the phonons' missing dipole–dipole term.
